# A pull to the peak of the stress for F2-1: TiSi3PbSe9

Its self-consistent runs, the preliminary ones and those for corrections included. Energies and band edges depend on the cutoff and k-points, and different programs and functionals share no zero. A gap that is reported also takes in k-points off these meshes
| Program | Functional | Cutoff (eV) | Cell | Å³/atom | k-points | Energy (eV) | Band edges on its mesh (eV) | Pressure (GPa) | Largest force (eV/Å) |
| --- | --- | --- | --- | --- | --- | --- | --- | --- | --- |
| Our DFT code | r2scan+rvv10 | 500 | Pb4Ti4Si12Se36 | 26.512 | 10 | −262549.63658 | 6.0537 6.8892 | −0.001 | 0.0016 |
| Our DFT code | r2scan+rvv10 | 500 | Pb4Ti4Si12Se36 | 26.512 | 20 | −262549.63538 | 6.0561 6.8883 | −0.000 | 0.0015 |
| Our DFT code | r2scan+rvv10 | 500 | Pb4Ti4Si12Se36 | 26.512 | 19 | −262549.63509 | 6.0561 6.8888 | −0.000 | 0.0014 |
| Our DFT code | r2scan+rvv10 | 500 | Pb4Ti4Si12Se36 | 26.628 | 14 | −262549.62461 | 6.0062 6.8346 | −0.009 | 0.0021 |
| Our DFT code | r2scan+rvv10 | 500 | Pb4Ti4Si12Se36 | 26.895 | 14 | −262549.60815 | 5.8467 6.7138 | −0.296 | 0.0011 |
| Our DFT code | r2scan+rvv10 | 500 | Pb4Ti4Si12Se36 | 26.895 | 14 | −262549.60909 | 5.8708 6.7127 | −0.200 | 0.0009 |
| Our DFT code | r2scan+rvv10 | 500 | Pb4Ti4Si12Se36 | 26.627 | 14 | −262549.60524 | 6.0039 6.8214 | −0.032 | 0.0007 |
| Our DFT code | r2scan+rvv10 | 500 | Pb4Ti4Si12Se36 | 26.627 | 14 | −262549.61431 | 6.0047 6.8368 | −0.027 | 0.0020 |
| Our DFT code | r2scan+rvv10 | 500 | Pb4Ti4Si12Se36 | 26.627 | 14 | −262549.62460 | 5.9974 6.8329 | −0.023 | 0.0021 |
| Our DFT code | r2scan+rvv10 | 500 | Pb4Ti4Si12Se36 | 26.650 | 14 | −262549.62766 | 5.9830 6.8234 | −0.049 | 0.0028 |
| Our DFT code | r2scan+rvv10 | 500 | Pb4Ti4Si12Se36 | 26.656 | 14 | −262549.62772 | 5.9818 6.8215 | −0.054 | 0.0009 |
| Our DFT code | r2scan+rvv10 | 500 | Pb4Ti4Si12Se36 | 27.064 | 14 | −262549.53323 | 5.7727 6.6452 | −0.184 | 0.0012 |
| Our DFT code | r2scan+rvv10 | 500 | Pb4Ti4Si12Se36 | 27.063 | 14 | −262549.53463 | 5.7798 6.6451 | −0.168 | 0.0014 |
| Our DFT code | r2scan+rvv10 | 500 | Pb4Ti4Si12Se36 | 27.061 | 14 | −262549.53477 | 5.7784 6.6455 | −0.170 | 0.0021 |
| Our DFT code | r2scan+rvv10 | 500 | Pb4Ti4Si12Se36 | 27.559 | 14 | −262549.28910 | 5.5261 6.4613 | −0.264 | 0.0012 |
| Our DFT code | r2scan+rvv10 | 500 | Pb4Ti4Si12Se36 | 27.601 | 14 | −262549.29357 | 5.5100 6.4293 | −0.278 | 0.0007 |
| Our DFT code | r2scan+rvv10 | 500 | Pb4Ti4Si12Se36 | 27.615 | 14 | −262549.29418 | 5.5068 6.4208 | −0.274 | 0.0014 |
| Our DFT code | r2scan+rvv10 | 500 | Pb4Ti4Si12Se36 | 27.600 | 14 | −262549.29446 | 5.5128 6.4286 | −0.267 | 0.0018 |
| Our DFT code | r2scan+rvv10 | 500 | Pb4Ti4Si12Se36 | 28.096 | 14 | −262548.98660 | 5.2884 6.2333 | −0.328 | 0.0020 |
| Our DFT code | r2scan+rvv10 | 500 | Pb4Ti4Si12Se36 | 28.082 | 14 | −262548.99011 | 5.2887 6.2324 | −0.315 | 0.0016 |
| Our DFT code | r2scan+rvv10 | 500 | Pb4Ti4Si12Se36 | 28.078 | 14 | −262548.99159 | 5.2947 6.2324 | −0.297 | 0.0016 |
| Our DFT code | r2scan+rvv10 | 500 | Pb4Ti4Si12Se36 | 28.087 | 14 | −262548.99167 | 5.2907 6.2294 | −0.301 | 0.0019 |
| Our DFT code | r2scan+rvv10 | 500 | Pb4Ti4Si12Se36 | 28.515 | 14 | −262548.63767 | 5.1234 6.0614 | −0.274 | 0.0010 |
| Our DFT code | r2scan+rvv10 | 500 | Pb4Ti4Si12Se36 | 28.720 | 14 | −262548.64605 | 5.0426 5.9765 | −0.364 | 0.0012 |
| Our DFT code | r2scan+rvv10 | 500 | Pb4Ti4Si12Se36 | 28.719 | 14 | −262548.64769 | 5.0434 5.9775 | −0.356 | 0.0013 |
| Our DFT code | r2scan+rvv10 | 500 | Pb4Ti4Si12Se36 | 28.737 | 14 | −262548.64842 | 5.0369 5.9715 | −0.355 | 0.0014 |
| Our DFT code | r2scan+rvv10 | 500 | Pb4Ti4Si12Se36 | 29.356 | 14 | −262548.29828 | 4.8357 5.7704 | −0.204 | 0.0011 |
| Our DFT code | r2scan+rvv10 | 500 | Pb4Ti4Si12Se36 | 29.707 | 14 | −262548.54360 | 4.7387 5.5997 | −0.190 | 0.0018 |
| Our DFT code | r2scan+rvv10 | 500 | Pb4Ti4Si12Se36 | 30.197 | 14 | −262548.67490 | 4.4843 5.4507 | −0.419 | 0.0012 |
| Our DFT code | r2scan+rvv10 | 500 | Pb4Ti4Si12Se36 | 30.373 | 14 | −262548.74023 | 4.4182 5.4073 | −0.453 | 0.0010 |
| Our DFT code | r2scan+rvv10 | 500 | Pb4Ti4Si12Se36 | 30.080 | 14 | −262548.79068 | 4.5240 5.5140 | −0.325 | 0.0007 |
| Our DFT code | r2scan+rvv10 | 500 | Pb4Ti4Si12Se36 | 29.644 | 14 | −262548.82746 | 4.6956 5.6688 | −0.159 | 0.0026 |
| Our DFT code | r2scan+rvv10 | 500 | Pb4Ti4Si12Se36 | 29.597 | 14 | −262548.83208 | 4.7060 5.6801 | −0.171 | 0.0017 |
| Our DFT code | r2scan+rvv10 | 500 | Pb4Ti4Si12Se36 | 29.580 | 14 | −262548.83171 | 4.7092 5.6835 | −0.186 | 0.0015 |
| Our DFT code | r2scan+rvv10 | 500 | Pb4Ti4Si12Se36 | 29.580 | 14 | −262548.83199 | 4.7097 5.6836 | −0.184 | 0.0010 |
| Our DFT code | r2scan+rvv10 | 500 | Pb4Ti4Si12Se36 | 28.416 | 14 | −262548.82687 | 5.1590 6.0959 | −0.347 | 0.0019 |
| Our DFT code | r2scan+rvv10 | 500 | Pb4Ti4Si12Se36 | 28.387 | 14 | −262548.82736 | 5.1709 6.1075 | −0.334 | 0.0010 |
| Our DFT code | r2scan+rvv10 | 500 | Pb4Ti4Si12Se36 | 29.050 | 14 | −262548.46254 | 4.9302 5.8460 | −0.287 | 0.0005 |
| Our DFT code | r2scan+rvv10 | 500 | Pb4Ti4Si12Se36 | 29.182 | 14 | −262548.56312 | 4.9141 5.7698 | −0.095 | 0.0013 |
| Our DFT code | r2scan+rvv10 | 500 | Pb4Ti4Si12Se36 | 29.576 | 14 | −262548.69383 | 4.7752 5.6354 | −0.199 | 0.0020 |
| Our DFT code | r2scan+rvv10 | 500 | Pb4Ti4Si12Se36 | 29.689 | 14 | −262548.75384 | 4.7551 5.6112 | −0.216 | 0.0009 |
| Our DFT code | r2scan+rvv10 | 500 | Pb4Ti4Si12Se36 | 29.719 | 14 | −262548.75946 | 4.7486 5.6061 | −0.210 | 0.0007 |
| Our DFT code | r2scan+rvv10 | 500 | Pb4Ti4Si12Se36 | 29.734 | 14 | −262548.76786 | 4.7349 5.6059 | −0.219 | 0.0018 |
| Our DFT code | r2scan+rvv10 | 500 | Pb4Ti4Si12Se36 | 29.732 | 14 | −262548.84277 | 4.6727 5.6259 | −0.280 | 0.0021 |
| Our DFT code | r2scan+rvv10 | 500 | Pb4Ti4Si12Se36 | 29.698 | 14 | −262548.86039 | 4.6951 5.6582 | −0.245 | 0.0017 |
| Our DFT code | r2scan+rvv10 | 500 | Pb4Ti4Si12Se36 | 29.495 | 14 | −262548.91082 | 4.7406 5.7159 | −0.215 | 0.0015 |
| Our DFT code | r2scan+rvv10 | 500 | Pb4Ti4Si12Se36 | 29.372 | 14 | −262548.91715 | 4.7778 5.7571 | −0.163 | 0.0017 |
| Our DFT code | r2scan+rvv10 | 500 | Pb4Ti4Si12Se36 | 29.372 | 14 | −262548.91752 | 4.7788 5.7581 | −0.161 | 0.0013 |
| Our DFT code | r2scan+rvv10 | 500 | Pb4Ti4Si12Se36 | 28.562 | 14 | −262548.73938 | 5.1022 6.0385 | −0.350 | 0.0017 |
| Our DFT code | r2scan+rvv10 | 500 | Pb4Ti4Si12Se36 | 28.909 | 14 | −262548.55577 | 4.9744 5.9063 | −0.352 | 0.0010 |
| Our DFT code | r2scan+rvv10 | 500 | Pb4Ti4Si12Se36 | 28.940 | 14 | −262548.55623 | 4.9629 5.8941 | −0.358 | 0.0016 |
